# A search under pressure: Lu9Nb2Tl

DFT here is VASP in r²SCAN+rVV10.

S803 at 20 GPa, as DFT relaxed it:
C2/m; a 14.454, b 6.230, c 11.841, α 90.0, β 112.6, γ 90.0
Lu 8j 0.112 0.253 0.526
Lu 4i 0.695 0.000 0.363
Lu 8j 0.056 0.249 0.145
Lu 4i 0.973 0.000 0.305
Lu 8j 0.780 0.259 0.199
Lu 4i 0.861 0.500 0.035
Nb 4i 0.973 0.500 0.309
Nb 4i 0.692 0.500 0.360
Tl 4i 0.139 0.000 0.974
Lu has 12 neighbours at 2.97–3.22 Å; Nb has 12 neighbours at 2.97–3.12 Å; Tl has 12 neighbours at 3.01–3.16 Å.

VASP's OSZICAR for S803 at 20 GPa, and the stress from its OUTCAR, to which the script adds a correction for the finite basis (the Pulay stress):
       N       E                     dE             d eps       ncg     rms          rms(c)
DAV:   1    -0.877844311614E+03   -0.87784E+03   -0.25372E+01 44730   0.469E+01    0.434E+01
DAV:   2    -0.878646473592E+03   -0.80216E+00   -0.49212E+01 47685   0.300E+01    0.151E+01
DAV:   3    -0.874950445599E+03    0.36960E+01   -0.37133E+01 46980   0.262E+01    0.103E+01
DAV:   4    -0.873940899826E+03    0.10095E+01   -0.74821E+00 48420   0.118E+01    0.474E+00
DAV:   5    -0.874007597648E+03   -0.66698E-01   -0.14220E+00 46905   0.146E+01    0.951E-01
DAV:   6    -0.874056153287E+03   -0.48556E-01   -0.43993E-01 39855   0.285E+00    0.151E+00
DAV:   7    -0.874063956681E+03   -0.78034E-02   -0.85883E-02 38235   0.403E+00    0.419E-01
DAV:   8    -0.874066280836E+03   -0.23242E-02   -0.27436E-02 41280   0.265E+00    0.308E-01
DAV:   9    -0.874067224980E+03   -0.94414E-03   -0.13468E-02 42375   0.985E-01    0.134E-01
DAV:  10    -0.874068645750E+03   -0.14208E-02   -0.13786E-02 40260   0.515E-01    0.135E-01
DAV:  11    -0.874068853613E+03   -0.20786E-03   -0.22789E-03 40230   0.650E-01    0.732E-02
DAV:  12    -0.874069098565E+03   -0.24495E-03   -0.20472E-03 43800   0.300E-01    0.435E-02
DAV:  13    -0.874069153317E+03   -0.54752E-04   -0.57372E-04 34200   0.253E-01    0.283E-02
DAV:  14    -0.874069188465E+03   -0.35148E-04   -0.24556E-04 32820   0.117E-01    0.195E-02
DAV:  15    -0.874069194235E+03   -0.57703E-05   -0.13661E-04 25170   0.972E-02    0.185E-02
DAV:  16    -0.874069198538E+03   -0.43028E-05   -0.66847E-05 23265   0.595E-02
   1 F= -.87406920E+03 E0= -.87403586E+03  d E =-.666801E-01
  in kB     198.55637   198.68795   198.93349    -0.00000    -0.00000    -0.18570
  external pressure =      198.73 kB  Pullay stress =        0.00 kB

Lu at 20 GPa, as DFT relaxed it:
P63/mmc; a 3.175, b 3.175, c 5.004, α 90.0, β 90.0, γ 120.0
Lu 2d 0.333 0.667 0.750
Lu has 12 neighbours at 3.10–3.17 Å.

VASP's OSZICAR for Lu at 20 GPa, and the stress from its OUTCAR, to which the script adds a correction for the finite basis (the Pulay stress):
       N       E                     dE             d eps       ncg     rms          rms(c)
DAV:   1    -0.738638896714E+02   -0.73864E+02   -0.62125E-01 10240   0.637E+00    0.999E-01
DAV:   2    -0.738391979074E+02    0.24692E-01   -0.91888E-02 10112   0.361E+00    0.168E-01
DAV:   3    -0.738413763051E+02   -0.21784E-02   -0.38944E-03  8608   0.347E-01    0.124E-01
DAV:   4    -0.738424763209E+02   -0.11000E-02   -0.13032E-03 12048   0.155E-01    0.763E-02
DAV:   5    -0.738427002647E+02   -0.22394E-03   -0.11567E-04  7856   0.582E-02    0.285E-02
DAV:   6    -0.738427747019E+02   -0.74437E-04   -0.31544E-05 12432   0.244E-02    0.757E-03
DAV:   7    -0.738427690889E+02    0.56130E-05   -0.22780E-06  8160   0.837E-03    0.266E-03
DAV:   8    -0.738427818634E+02   -0.12775E-04   -0.15814E-07  6144   0.247E-03    0.184E-04
DAV:   9    -0.738427807210E+02    0.11425E-05   -0.25105E-08  4384   0.126E-03    0.338E-04
DAV:  10    -0.738427805224E+02    0.19856E-06   -0.48947E-09  4240   0.498E-04
   1 F= -.73842781E+02 E0= -.73835437E+02  d E =-.146870E-01
  in kB     205.75356   205.75356   197.61520    -0.00000    -0.00000     0.00000
  external pressure =      203.04 kB  Pullay stress =        0.00 kB

Lu2Tl at 20 GPa, as DFT relaxed it:
P63/mmc; a 4.926, b 4.926, c 6.013, α 90.0, β 90.0, γ 120.0
Lu 2a 0.000 0.000 0.000
Lu 2c 0.333 0.667 0.250
Tl 2d 0.667 0.333 0.250
Lu has 11 or 14 neighbours at 2.84–3.22 Å; Tl has 11 neighbours at 2.84–3.22 Å.

VASP's OSZICAR for Lu2Tl at 20 GPa, and the stress from its OUTCAR, to which the script adds a correction for the finite basis (the Pulay stress):
       N       E                     dE             d eps       ncg     rms          rms(c)
DAV:   1    -0.254811176844E+03   -0.25481E+03   -0.19276E+00  8896   0.135E+01    0.109E+00
DAV:   2    -0.254792936618E+03    0.18240E-01   -0.33695E-01 10528   0.125E+01    0.518E-01
DAV:   3    -0.254808581622E+03   -0.15645E-01   -0.15317E-01  8728   0.266E+00    0.364E-01
DAV:   4    -0.254813902228E+03   -0.53206E-02   -0.39097E-02  8200   0.157E+00    0.264E-01
DAV:   5    -0.254816640973E+03   -0.27387E-02   -0.88571E-03  8968   0.311E+00    0.990E-02
DAV:   6    -0.254816903412E+03   -0.26244E-03   -0.38182E-03 10608   0.129E+00    0.634E-02
DAV:   7    -0.254817163730E+03   -0.26032E-03   -0.79099E-04  9072   0.805E-01    0.233E-02
DAV:   8    -0.254817237549E+03   -0.73819E-04   -0.76174E-04  9312   0.241E-01    0.239E-02
DAV:   9    -0.254817280944E+03   -0.43395E-04   -0.14815E-04  7408   0.210E-01    0.114E-02
DAV:  10    -0.254817277878E+03    0.30662E-05   -0.94004E-05  9464   0.522E-02    0.658E-03
DAV:  11    -0.254817264973E+03    0.12904E-04   -0.60724E-06  6664   0.125E-02    0.438E-03
DAV:  12    -0.254817269952E+03   -0.49790E-05   -0.52502E-07  4096   0.511E-02    0.171E-03
DAV:  13    -0.254817274147E+03   -0.41943E-05   -0.32510E-07  4008   0.327E-02    0.770E-04
DAV:  14    -0.254817273794E+03    0.35237E-06   -0.74858E-07  4088   0.895E-03
   1 F= -.25481727E+03 E0= -.25479840E+03  d E =-.377477E-01
  in kB     203.87380   203.87380   201.87497    -0.00000    -0.00000     0.00000
  external pressure =      203.21 kB  Pullay stress =        0.00 kB

Nb at 20 GPa, as DFT relaxed it:
Im-3m; a 3.196, b 3.196, c 3.196, α 90.0, β 90.0, γ 90.0
Nb 2a 0.000 0.000 0.000
Nb has 14 neighbours at 2.77–3.20 Å.

VASP's OSZICAR for Nb at 20 GPa, and the stress from its OUTCAR, to which the script adds a correction for the finite basis (the Pulay stress):
       N       E                     dE             d eps       ncg     rms          rms(c)
DAV:   1    -0.258635770587E+02   -0.25864E+02   -0.51839E-01  8080   0.681E+00    0.174E+01
DAV:   2    -0.258389265957E+02    0.24650E-01   -0.16148E-02  9000   0.177E+00    0.861E+00
DAV:   3    -0.258337262659E+02    0.52003E-02   -0.94162E-03  9544   0.109E+00    0.371E-01
DAV:   4    -0.258335758102E+02    0.15046E-03   -0.67459E-04  8920   0.321E-01    0.240E-01
DAV:   5    -0.258335958793E+02   -0.20069E-04   -0.24209E-05  7424   0.272E-02    0.226E-01
DAV:   6    -0.258336302243E+02   -0.34345E-04   -0.83403E-06  6832   0.191E-02    0.192E-01
DAV:   7    -0.258336258972E+02    0.43271E-05   -0.20715E-06  7584   0.806E-03    0.220E-02
DAV:   8    -0.258336262160E+02   -0.31882E-06   -0.14719E-08  4944   0.976E-04    0.108E-02
DAV:   9    -0.258336265999E+02   -0.38395E-06   -0.95538E-09  4720   0.126E-03    0.165E-04
DAV:  10    -0.258336266309E+02   -0.31000E-07   -0.37315E-09  4304   0.565E-04
   1 F= -.25833627E+02 E0= -.25829821E+02  d E =-.761148E-02
  in kB     191.80842   191.80842   191.80842     0.00000     0.00000     0.00000
  external pressure =      191.81 kB  Pullay stress =        0.00 kB
